# A pull to the peak of the stress for S1: Ta4Se3O19

Its self-consistent runs, the preliminary ones and those for corrections included. Energies and band edges depend on the cutoff and k-points, and different programs and functionals share no zero. A gap that is reported also takes in k-points off these meshes
| Program | Functional | Cutoff (eV) | Cell | Å³/atom | k-points | Energy (eV) | Band edges on its mesh (eV) | Pressure (GPa) | Largest force (eV/Å) |
| --- | --- | --- | --- | --- | --- | --- | --- | --- | --- |
| Our DFT code | r2scan+rvv10 (spin) | 500 | Ta4Se3O19 | 13.686 | 19 | −66994.39429 | 5.1578 7.9304 | −0.617 | 0.1770 |
| Our DFT code | r2scan+rvv10 (spin) | 500 | Ta4Se3O19 | 13.645 | 19 | −66994.39884 | 5.2031 7.9750 | −0.001 | 0.0020 |
| Our DFT code | r2scan+rvv10 (spin) | 500 | Ta4Se3O19 | 13.645 | 61 | −66994.39918 | 5.1992 7.9762 | −0.001 | 0.0027 |
| Our DFT code | r2scan+rvv10 (spin) | 500 | Ta4Se3O19 | 13.704 | 26 | −66994.38875 | 5.1438 7.9248 | −0.313 | 0.0016 |
| Our DFT code | r2scan+rvv10 (spin) | 500 | Ta4Se3O19 | 13.842 | 26 | −66994.37400 | 5.0249 7.8287 | −1.083 | 0.0017 |
| Our DFT code | r2scan+rvv10 (spin) | 500 | Ta4Se3O19 | 13.842 | 26 | −66994.37372 | 5.0149 7.7943 | −1.054 | 0.0016 |
| Our DFT code | r2scan+rvv10 (spin) | 500 | Ta4Se3O19 | 13.703 | 26 | −66994.37732 | 5.1392 7.9108 | −0.218 | 0.0019 |
| Our DFT code | r2scan+rvv10 (spin) | 500 | Ta4Se3O19 | 13.703 | 26 | −66994.37630 | 5.1697 7.9467 | −0.440 | 0.0022 |
| Our DFT code | r2scan+rvv10 (spin) | 500 | Ta4Se3O19 | 13.703 | 26 | −66994.37902 | 5.1336 7.9211 | −0.182 | 0.0013 |
| Our DFT code | r2scan+rvv10 (spin) | 500 | Ta4Se3O19 | 13.707 | 26 | −66994.38895 | 5.1384 7.9216 | −0.309 | 0.0016 |
| Our DFT code | r2scan+rvv10 (spin) | 500 | Ta4Se3O19 | 13.885 | 26 | −66994.23923 | 4.9818 7.7668 | −1.260 | 0.0013 |
| Our DFT code | r2scan+rvv10 (spin) | 500 | Ta4Se3O19 | 13.878 | 26 | −66994.23947 | 4.9880 7.7719 | −1.205 | 0.0023 |
| Our DFT code | r2scan+rvv10 (spin) | 500 | Ta4Se3O19 | 14.087 | 26 | −66993.78191 | 4.8335 7.6034 | −2.436 | 0.0085 |
| Our DFT code | r2scan+rvv10 (spin) | 500 | Ta4Se3O19 | 14.077 | 26 | −66993.78340 | 4.8433 7.6096 | −2.335 | 0.0087 |
| Our DFT code | r2scan+rvv10 (spin) | 500 | Ta4Se3O19 | 14.255 | 26 | −66993.08281 | 4.7355 7.4774 | −3.165 | 0.0129 |
| Our DFT code | r2scan+rvv10 (spin) | 500 | Ta4Se3O19 | 14.273 | 26 | −66993.08666 | 4.7176 7.4624 | −3.168 | 0.0107 |
| Our DFT code | r2scan+rvv10 (spin) | 500 | Ta4Se3O19 | 14.448 | 26 | −66992.33288 | 4.7572 7.5683 | −0.562 | 0.0113 |
| Our DFT code | r2scan+rvv10 (spin) | 500 | Ta4Se3O19 | 14.876 | 26 | −66992.50696 | 4.3832 7.2185 | −1.146 | 0.0058 |
| Our DFT code | r2scan+rvv10 (spin) | 500 | Ta4Se3O19 | 15.079 | 26 | −66992.54319 | 4.2051 7.0619 | −1.330 | 0.0098 |
| Our DFT code | r2scan+rvv10 (spin) | 500 | Ta4Se3O19 | 15.062 | 26 | −66992.54501 | 4.2198 7.0757 | −1.229 | 0.0065 |
| Our DFT code | r2scan+rvv10 (spin) | 500 | Ta4Se3O19 | 15.049 | 26 | −66992.54534 | 4.2314 7.0869 | −1.166 | 0.0093 |
| Our DFT code | r2scan+rvv10 (spin) | 500 | Ta4Se3O19 | 14.177 | 26 | −66993.45967 | 4.7794 7.5324 | −2.820 | 0.0075 |
| Our DFT code | r2scan+rvv10 (spin) | 500 | Ta4Se3O19 | 14.363 | 26 | −66992.67739 | 4.6517 7.4247 | −3.161 | 0.0097 |
| Our DFT code | r2scan+rvv10 (spin) | 500 | Ta4Se3O19 | 14.425 | 26 | −66992.68157 | 4.5891 7.3925 | −3.127 | 0.0049 |
| Our DFT code | r2scan+rvv10 (spin) | 500 | Ta4Se3O19 | 14.517 | 26 | −66992.68761 | 4.5515 7.3818 | −2.561 | 0.0063 |
| Our DFT code | r2scan+rvv10 (spin) | 500 | Ta4Se3O19 | 15.111 | 26 | −66992.68363 | 4.1427 7.0028 | −2.482 | 0.0070 |
| Our DFT code | r2scan+rvv10 (spin) | 500 | Ta4Se3O19 | 14.691 | 26 | −66992.70801 | 4.4678 7.2989 | −1.904 | 0.0051 |
| Our DFT code | r2scan+rvv10 (spin) | 500 | Ta4Se3O19 | 14.786 | 26 | −66992.71454 | 4.4012 7.2321 | −1.833 | 0.0092 |
| Our DFT code | r2scan+rvv10 (spin) | 500 | Ta4Se3O19 | 14.807 | 26 | −66992.71569 | 4.3859 7.2144 | −1.779 | 0.0044 |
| Our DFT code | r2scan+rvv10 (spin) | 500 | Ta4Se3O19 | 14.226 | 26 | −66993.27860 | 4.7483 7.4950 | −3.022 | 0.0047 |
| Our DFT code | r2scan+rvv10 (spin) | 500 | Ta4Se3O19 | 14.319 | 26 | −66992.88538 | 4.6872 7.4345 | −3.253 | 0.0073 |
| Our DFT code | r2scan+rvv10 (spin) | 500 | Ta4Se3O19 | 14.339 | 26 | −66992.88589 | 4.6673 7.4195 | −3.318 | 0.0115 |
